# Thermal expansion and heat capacity: PtPb3Cl10, polymorph S5

The nominal charges in PtPb3Cl10 are Pt +4, Pb +2 and Cl -1.

The phonons here are calculated in the learned interatomic potential that was used for the structure search.

## Polymorph S5

The structure (P-1, 28 atoms) was taken from DFT and relaxed again in the learned potential, since phonons need a structure at rest in the forces that are used. Its volume went from 26.752 to 26.368 Å³ per atom, a change of −1.4%, and the furthest that an atom moved within the cell was 0.040 Å. The conventional cell is then a = 7.634, b = 8.466 and c = 11.608 Å, with α = 87.5°, β = 85.6° and γ = 80.9°.

The force constants come from moving each of the 28 atoms of the primitive cell by ±0.02 Å along three axes, in a supercell of 224 atoms whose shortest repeat is 18.6 Å. On a mesh of 10×10×6 wave vectors, which avoids Γ, the frequencies reach 11.02 THz and average 4.51 THz. As interpolated, the lowest is imaginary, at 0.07i THz, and the 0.04% of the modes that are imaginary or under 0.1 THz are left out of every sum.

The softest interpolated modes were calculated again in supercells that hold their wave vectors, which are given in the conventional cell's reciprocal axes.

| q | Atoms in the supercell | Lowest mode as interpolated (THz) | Calculated directly (THz) |
| --- | --- | --- | --- |
| (−1/6, −1/18, −1/18) | 504 | 0.11i | 0.25 |
| (0, 0, 1/2) | 56 | 0.12i | 0.30 |

The harmonic modes give the following.

| T (K) | Heat capacity at a fixed cell (J/(K mol of atoms)) | Vibrational entropy (J/(K mol of atoms)) |
| --- | --- | --- |
| 50 | 10.08 | 8.09 |
| 100 | 16.97 | 17.46 |
| 150 | 20.32 | 25.06 |
| 200 | 22.02 | 31.16 |
| 250 | 22.95 | 36.19 |
| 300 | 23.51 | 40.42 |
| 350 | 23.87 | 44.08 |
| 400 | 24.10 | 47.28 |
| 450 | 24.27 | 50.13 |
| 500 | 24.39 | 52.69 |
| 600 | 24.55 | 57.16 |
| 700 | 24.65 | 60.95 |
| 800 | 24.72 | 64.25 |
| 900 | 24.76 | 67.16 |
| 1000 | 24.79 | 69.77 |

As a test, six supercells were drawn from the harmonic phonons' own distribution of displacements, with zero-point motion. This is the rms force that the harmonic constants miss in them, as a share of the whole, at the first of 100, 300 and 600 K where it passes 40%. A large share need not shift an element's mean frequency much.

| T (K) | All atoms of S5 | Cl | Pt | Pb |
| --- | --- | --- | --- | --- |
| 300 | 33% | 35% | 20% | 46% |
| 600 | 48% | 47% | 28% | 63% |

Polymorph S5's thermal expansion couldn't be calculated. To first order, warming to 300 K would strain it by 0.9% in the mean and 3.7% along one direction, and that theory is used only up to 1.7% and 3%. On the 10×10×6 mesh that gives the expansion, which can miss softer modes between its points, its lowest interpolated branch reaches 0.07i THz, and so soft a branch can make the strains from warming far too large. With the force constants interpolated between the supercell's own wave vectors, S5 has imaginary modes down to 0.12i THz, which are left out of any sum that meets them. At q = (0, 0, 1/2) in the conventional cell's reciprocal axes, interpolation gives 0.12i THz, and a supercell that holds that wave vector gives 0.30 THz. So that mode is an artefact of the interpolation. In S5 48% of the rms force at 600 K isn't harmonic, so its values at that temperature and above are rough. For Pb in S5 46% of the rms force isn't harmonic at 300 K, so that element's motion is rough from there. No separate long-range electric term is added to the phonons, so the splitting of longitudinal from transverse optical modes is missing at Γ and rough near it. Values above room temperature assume that the phase survives.
